# A pull to the peak of the stress for F1: TiMn2Se4O2

Its self-consistent runs, the preliminary ones and those for corrections included. Energies and band edges depend on the cutoff and k-points, and different programs and functionals share no zero. A gap that is reported also takes in k-points off these meshes
| Program | Functional | Cutoff (eV) | Cell | Å³/atom | k-points | Energy (eV) | Band edges on its mesh (eV) | Pressure (GPa) | Largest force (eV/Å) |
| --- | --- | --- | --- | --- | --- | --- | --- | --- | --- |
| Our DFT code | r2scan+rvv10 (spin) | 500 | Mn4Ti2O4Se8 | 19.023 | 19 | −66722.17269 | 8.9222 9.7908 | −0.725 | 0.1751 |
| Our DFT code | r2scan+rvv10 (spin) | 500 | Mn4Ti2O4Se8 | 18.803 | 31 | −66722.19653 | 9.1986 9.8612 | −0.002 | 0.0048 |
| Our DFT code | r2scan+rvv10 (spin) | 500 | Mn4Ti2O4Se8 | 18.803 | 68 | −66722.19725 | 9.2440 9.8372 | −0.005 | 0.0050 |
| Our DFT code | r2scan+rvv10 (spin) | 500 | Mn4Ti2O4Se8 | 18.803 | 62 | −66722.19727 | 9.2440 9.8720 | −0.005 | 0.0050 |
| Our DFT code | r2scan+rvv10 (spin) | 500 | Mn4Ti2O4Se8 | 18.885 | 50 | −66722.18954 | 9.1926 9.8118 | −0.282 | 0.0023 |
| Our DFT code | r2scan+rvv10 (spin) | 500 | Mn4Ti2O4Se8 | 19.154 | 50 | −66722.17468 | 8.9362 9.6175 | −1.049 | 0.0017 |
| Our DFT code | r2scan+rvv10 (spin) | 500 | Mn4Ti2O4Se8 | 18.878 | 50 | −66722.18125 | 9.1790 9.8222 | −0.280 | 0.0007 |
| Our DFT code | r2scan+rvv10 (spin) | 500 | Mn4Ti2O4Se8 | 18.884 | 50 | −66722.18421 | 9.2019 9.8142 | −0.186 | 0.0013 |
| Our DFT code | r2scan+rvv10 (spin) | 500 | Mn4Ti2O4Se8 | 18.867 | 50 | −66722.18964 | 9.2113 9.8247 | −0.240 | 0.0017 |
| Our DFT code | r2scan+rvv10 (spin) | 500 | Mn4Ti2O4Se8 | 19.046 | 50 | −66722.07992 | 9.1274 9.7259 | −0.909 | 0.0012 |
| Our DFT code | r2scan+rvv10 (spin) | 500 | Mn4Ti2O4Se8 | 19.064 | 50 | −66722.08007 | 9.1121 9.7127 | −0.944 | 0.0017 |
| Our DFT code | r2scan+rvv10 (spin) | 500 | Mn4Ti2O4Se8 | 19.300 | 50 | −66721.73854 | 9.0115 9.5552 | −1.761 | 0.0012 |
| Our DFT code | r2scan+rvv10 (spin) | 500 | Mn4Ti2O4Se8 | 19.353 | 50 | −66721.74023 | 8.9645 9.5143 | −1.831 | 0.0006 |
| Our DFT code | r2scan+rvv10 (spin) | 500 | Mn4Ti2O4Se8 | 19.614 | 50 | −66721.20346 | 8.8493 9.2983 | −2.578 | 0.0054 |
| Our DFT code | r2scan+rvv10 (spin) | 500 | Mn4Ti2O4Se8 | 19.660 | 50 | −66721.20541 | 8.8092 9.2640 | −2.611 | 0.0052 |
| Our DFT code | r2scan+rvv10 (spin) | 500 | Mn4Ti2O4Se8 | 19.940 | 50 | −66720.52028 |  | −2.914 | 0.0087 |
| Our DFT code | r2scan+rvv10 (spin) | 500 | Mn4Ti2O4Se8 | 20.076 | 50 | −66720.52826 | 8.5335 8.9923 | −2.763 | 0.0094 |
| Our DFT code | r2scan+rvv10 (spin) | 500 | Mn4Ti2O4Se8 | 20.587 | 50 | −66720.55812 | 8.0424 8.7674 | −2.066 | 0.0032 |
| Our DFT code | r2scan+rvv10 (spin) | 500 | Mn4Ti2O4Se8 | 21.304 | 50 | −66720.57131 | 7.4205 8.3688 | −2.072 | 0.0060 |
| Our DFT code | r2scan+rvv10 (spin) | 500 | Mn4Ti2O4Se8 | 21.020 | 50 | −66720.62022 | 7.6329 8.5545 | −1.305 | 0.0035 |
| Our DFT code | r2scan+rvv10 (spin) | 500 | Mn4Ti2O4Se8 | 21.152 | 50 | −66720.63927 | 7.4722 8.4431 | −0.923 | 0.0091 |
| Our DFT code | r2scan+rvv10 (spin) | 500 | Mn4Ti2O4Se8 | 21.099 | 50 | −66720.63857 | 7.5211 8.4856 | −0.885 | 0.0096 |
| Our DFT code | r2scan+rvv10 (spin) | 500 | Mn4Ti2O4Se8 | 21.119 | 50 | −66720.63898 | 7.5053 8.4723 | −0.917 | 0.0069 |
| Our DFT code | r2scan+rvv10 (spin) | 500 | Mn4Ti2O4Se8 | 21.118 | 50 | −66720.63882 | 7.5063 8.4738 | −0.918 | 0.0067 |
| Our DFT code | r2scan+rvv10 (spin) | 500 | Mn4Ti2O4Se8 | 19.510 | 50 | −66721.49480 | 8.8837 9.3855 | −2.241 | 0.0132 |
| Our DFT code | r2scan+rvv10 (spin) | 500 | Mn4Ti2O4Se8 | 19.803 | 50 | −66720.87766 | 8.7388 9.1457 | −2.901 | 0.0114 |
| Our DFT code | r2scan+rvv10 (spin) | 500 | Mn4Ti2O4Se8 | 19.836 | 50 | −66720.87845 | 8.7100 9.1224 | −2.948 | 0.0074 |
| Our DFT code | r2scan+rvv10 (spin) | 500 | Mn4Ti2O4Se8 | 19.749 | 50 | −66721.04623 | 8.7584 9.1911 | −2.784 | 0.0075 |
| Our DFT code | r2scan+rvv10 (spin) | 500 | Mn4Ti2O4Se8 | 19.922 | 50 | −66720.70381 | 8.6605 9.0595 | −2.998 | 0.0066 |
| Our DFT code | r2scan+rvv10 (spin) | 500 | Mn4Ti2O4Se8 | 19.947 | 50 | −66720.70407 | 8.6370 9.0425 | −3.058 | 0.0085 |
